# A search for the easiest hydrolysis for F1-1: Ba12Mg7Be2As6Cl24

Its self-consistent runs, the preliminary ones and those for corrections included. Energies and band edges depend on the cutoff and k-points, and different programs and functionals share no zero
| Program | Functional | Cutoff (eV) | Cell | Å³/atom | k-points | Energy (eV) | Pressure (GPa) | Largest force (eV/Å) |
| --- | --- | --- | --- | --- | --- | --- | --- | --- |
| VASP | r2scan+rvv10 (spin) | 500 | Mg24As16 | 23.670 | 3 | −356.75130 |  | 0.0248 |
| VASP | r2scan+rvv10 | 600 | Mg24As16 | 23.324 | 3 | −356.80963 | 0.010 | 0.0025 |
| VASP | r2scan+rvv10 | 600 | Mg24As16 | 23.324 | 4 | −356.83126 | 0.024 | 0.0031 |
| VASP | r2scan+rvv10 (spin) | 500 | Ba4Cl8 | 29.701 | 8 | −191.42531 |  | 0.0569 |
| VASP | r2scan+rvv10 | 600 | Ba4Cl8 | 28.907 | 6 | −191.47069 | 0.034 | 0.0091 |
| VASP | r2scan+rvv10 | 600 | Ba4Cl8 | 28.907 | 18 | −191.47476 | 0.089 | 0.0081 |
| VASP | r2scan+rvv10 (spin) | 500 | Mg1Be2As2 | 15.918 | 12 | −43.49693 |  | 0.1117 |
| VASP | r2scan+rvv10 | 600 | Mg1Be2As2 | 15.760 | 12 | −43.50403 | −0.032 | 0.0061 |
| VASP | r2scan+rvv10 | 600 | Mg1Be2As2 | 15.760 | 38 | −43.55583 | −0.034 | 0.0327 |
| VASP | r2scan+rvv10 | 600 | O1H2 | 650.000 | 1 | −15.06425 | −0.002 | 0.0013 |
| VASP | r2scan+rvv10 | 600 | O1H2 | 650.000 | 1 | −15.06426 | −0.002 | 0.0012 |
| VASP | r2scan+rvv10 | 600 | As1H3 | 487.500 | 1 | −23.92484 | −0.003 | 0.0040 |
| VASP | r2scan+rvv10 | 600 | As1H3 | 487.500 | 1 | −23.92484 | −0.003 | 0.0041 |
| VASP | r2scan+rvv10 (spin) | 500 | Be2O2 | 6.847 | 24 | −32.26271 |  | 0.0221 |
| VASP | r2scan+rvv10 | 600 | Be2O2 | 6.851 | 21 | −32.26701 | −0.002 | 0.0005 |
| VASP | r2scan+rvv10 | 600 | Be2O2 | 6.851 | 64 | −32.26726 | −0.002 | 0.0002 |
| VASP | r2scan+rvv10 (spin) | 500 | Mg1O1 | 9.263 | 16 | −15.89598 |  | 0.0000 |
| VASP | r2scan+rvv10 | 600 | Mg1O1 | 9.173 | 16 | −15.89379 | 0.041 | 0.0000 |
| VASP | r2scan+rvv10 | 600 | Mg1O1 | 9.173 | 47 | −15.89402 | 0.042 | 0.0000 |
